# A search for the first decomposition for S514: SrCuHg3Au2I12

Its self-consistent runs, the preliminary ones and those for corrections included. Energies and band edges depend on the cutoff and k-points, and different programs and functionals share no zero
| Program | Functional | Cutoff (eV) | Cell | Å³/atom | k-points | Energy (eV) | Pressure (GPa) | Largest force (eV/Å) |
| --- | --- | --- | --- | --- | --- | --- | --- | --- |
| VASP | r2scan+rvv10 (spin) | 500 | Au8I24 | 41.579 | 4 | −980.56794 |  | 0.1310 |
| VASP | r2scan+rvv10 | 600 | Au8I24 | 37.259 | 4 | −981.29786 | 0.022 | 0.0123 |
| VASP | r2scan+rvv10 | 600 | Au8I24 | 37.324 | 5 | −981.30516 | 0.012 | 0.0045 |
| VASP | r2scan+rvv10 | 600 | Au8I24 | 37.324 | 16 | −981.28578 | −0.012 | 0.0216 |
| VASP | r2scan+rvv10 | 600 | Au8I24 | 37.324 | 11 | −981.28675 | 0.067 | 0.0208 |
| VASP | r2scan+rvv10 (spin) | 500 | Au4I4 | 33.309 | 6 | −295.33720 |  | 0.1507 |
| VASP | r2scan+rvv10 | 600 | Au4I4 | 32.507 | 6 | −295.34032 | 0.026 | 0.0066 |
| VASP | r2scan+rvv10 | 600 | Au4I4 | 32.507 | 18 | −295.38504 | −0.119 | 0.0172 |
| VASP | r2scan+rvv10 (spin) | 500 | Cu3I4 | 29.843 | 4 | −130.52429 |  | 0.0013 |
| VASP | r2scan+rvv10 | 600 | Cu3I4 | 29.058 | 8 | −130.57113 | −0.020 | 0.0065 |
| VASP | r2scan+rvv10 (spin) | 500 | Cu3I4 | 29.058 | 10 | −130.52434 |  | 0.0029 |
| VASP | r2scan+rvv10 | 500 | Cu3I4 | 29.058 | 10 | −130.52428 |  | 0.0025 |
| VASP | r2scan+rvv10 (spin) | 500 | Cu3I4 | 29.058 | 18 | −130.52384 |  | 0.0033 |
| VASP | r2scan+rvv10 (spin) | 500 | Cu6I8 | 29.058 | 13 | −261.07778 |  | 0.0092 |
| VASP | r2scan+rvv10 | 500 | Cu3I4 | 29.058 | 14 | −130.53471 |  | 0.0089 |
| VASP | r2scan+rvv10 | 600 | Cu3I4 | 29.058 | 19 | −130.52754 | 0.071 | 0.0033 |
| VASP | r2scan+rvv10 (spin) | 500 | Hg2I4 | 42.155 | 9 | −196.68224 |  | 0.0675 |
| VASP | r2scan+rvv10 | 600 | Hg2I4 | 40.215 | 7 | −196.70059 | 0.029 | 0.0089 |
| VASP | r2scan+rvv10 | 600 | Hg2I4 | 40.231 | 7 | −196.70063 | 0.001 | 0.0014 |
| VASP | r2scan+rvv10 | 600 | Hg2I4 | 40.231 | 26 | −196.73687 | −0.087 | 0.0207 |
| VASP | r2scan+rvv10 (spin) | 500 | Sr4I8 | 43.413 | 6 | −296.23889 |  | 0.0494 |
| VASP | r2scan+rvv10 | 600 | Sr4I8 | 42.576 | 5 | −296.23438 | −0.005 | 0.0043 |
| VASP | r2scan+rvv10 | 600 | Sr4I8 | 42.576 | 15 | −296.26948 | −0.051 | 0.0083 |
| VASP | r2scan+rvv10 (spin) | 500 | Cu2I3 | 31.712 | 12 | −95.08867 |  | 0.0472 |
| VASP | r2scan+rvv10 | 600 | Cu2I3 | 29.977 | 15 | −95.14083 | −0.052 | 0.0041 |
| VASP | r2scan+rvv10 (spin) | 500 | Cu2I3 | 29.977 | 26 | −95.10604 |  | 0.0179 |
| VASP | r2scan+rvv10 | 500 | Cu2I3 | 29.977 | 26 | −95.10603 |  | 0.0178 |
| VASP | r2scan+rvv10 (spin) | 500 | Cu2I3 | 29.977 | 26 | −95.10603 |  | 0.0184 |
| VASP | r2scan+rvv10 (spin) | 500 | Cu4I6 | 29.977 | 24 | −190.24060 |  | 0.0229 |
| VASP | r2scan+rvv10 | 500 | Cu2I3 | 29.977 | 30 | −95.12099 |  | 0.0207 |
| VASP | r2scan+rvv10 | 600 | Cu2I3 | 29.977 | 65 | −95.11472 | 0.010 | 0.0190 |
| VASP | r2scan+rvv10 (spin) | 500 | I8Au2Cu2 | 35.239 | 9 | −315.86611 |  | 0.0655 |
| VASP | r2scan+rvv10 | 600 | I8Au2Cu2 | 33.011 | 12 | −315.95319 | −0.040 | 0.0048 |
| VASP | r2scan+rvv10 | 600 | I8Au2Cu2 | 32.942 | 9 | −315.98840 | 0.002 | 0.0037 |
| VASP | r2scan+rvv10 | 600 | I8Au2Cu2 | 32.942 | 29 | −315.98105 | −0.071 | 0.0109 |
| VASP | r2scan+rvv10 (spin) | 500 | I8Au2Cu2 | 32.942 | 14 | −315.96521 |  | 0.0084 |
| VASP | r2scan+rvv10 | 500 | I8Au2Cu2 | 32.942 | 14 | −315.96520 |  | 0.0078 |
| VASP | r2scan+rvv10 (spin) | 500 | I8Au2Cu2 | 32.942 | 14 | −315.96521 |  | 0.0079 |
| VASP | r2scan+rvv10 (spin) | 500 | I16Au4Cu4 | 32.942 | 14 | −631.93056 |  | 0.0100 |
| VASP | r2scan+rvv10 | 500 | I8Au2Cu2 | 32.942 | 17 | −315.96548 |  | 0.0123 |
| VASP | r2scan+rvv10 | 600 | I8Au2Cu2 | 32.942 | 36 | −315.98119 | −0.028 | 0.0113 |
| VASP | r2scan+rvv10 (spin) | 500 | Cu2Hg1I4 | 33.114 | 6 | −168.84846 |  | 0.0066 |
| VASP | r2scan+rvv10 | 600 | Cu2Hg1I4 | 32.148 | 6 | −168.87417 | 0.019 | 0.0017 |
| VASP | r2scan+rvv10 | 600 | Cu2Hg1I4 | 32.148 | 21 | −168.88227 | 0.003 | 0.0063 |
| VASP | r2scan+rvv10 | 600 | Cu2Hg1I4 | 32.148 | 18 | −168.88302 | 0.007 | 0.0069 |
